# More states and competing phases in DFT: K16CaPb11Br32O4

DFT here is VASP in r²SCAN+rVV10.

S2, as DFT relaxed it:
P1; a 11.734, b 12.029, c 17.193, α 99.4, β 101.4, γ 115.7
K 0.654 0.110 0.615
K 0.879 0.740 0.740
K 0.004 0.114 0.130
K 0.859 0.418 0.368
K 0.711 0.990 0.325
K 0.173 0.819 0.022
K 0.117 0.237 0.951
K 0.026 0.504 0.639
K 0.650 0.107 0.113
K 0.882 0.741 0.237
K 0.002 0.108 0.626
K 0.859 0.416 0.869
K 0.711 0.999 0.827
K 0.172 0.823 0.519
K 0.116 0.240 0.449
K 0.024 0.506 0.135
Ca 0.702 0.748 0.970
Pb 0.453 0.323 0.168
Pb 0.545 0.398 0.972
Pb 0.708 0.758 0.473
Pb 0.453 0.604 0.088
Pb 0.328 0.953 0.318
Pb 0.352 0.553 0.856
Pb 0.456 0.324 0.669
Pb 0.548 0.399 0.473
Pb 0.451 0.604 0.590
Pb 0.328 0.951 0.818
Pb 0.351 0.556 0.355
Br 0.734 0.874 0.648
Br 0.112 0.690 0.321
Br 0.927 0.226 0.273
Br 0.372 0.106 0.018
Br 0.365 0.799 0.193
Br 0.186 0.535 0.975
Br 0.851 0.221 0.502
Br 0.127 0.943 0.688
Br 0.516 0.856 0.935
Br 0.598 0.620 0.287
Br 0.735 0.417 0.174
Br 0.301 0.281 0.834
Br 0.560 0.164 0.292
Br 0.558 0.163 0.790
Br 0.228 0.399 0.156
Br 0.864 0.623 0.523
Br 0.737 0.870 0.137
Br 0.112 0.694 0.825
Br 0.934 0.229 0.773
Br 0.933 0.930 0.934
Br 0.967 0.939 0.424
Br 0.187 0.537 0.475
Br 0.852 0.226 0.003
Br 0.131 0.947 0.187
Br 0.505 0.858 0.437
Br 0.598 0.619 0.790
Br 0.739 0.419 0.676
Br 0.303 0.285 0.336
Br 0.359 0.794 0.692
Br 0.382 0.112 0.519
Br 0.228 0.395 0.654
Br 0.859 0.625 0.019
O 0.516 0.579 0.966
O 0.456 0.419 0.569
O 0.518 0.582 0.467
O 0.449 0.415 0.067
K has 6 or 7 Br at 3.08–3.77 Å (uncounted ones from 3.47, among them O); Ca has 6 Br/O at 2.22–3.00 Å; Pb has 3 to 6 Br/O at 2.18–3.38 Å (uncounted ones from 3.33).

The relaxation of S2 on the coarser k-mesh, printed by the script:
step    energy/eV  volume/Å³  force/(eV/Å)  pressure/GPa  cycles
   1  -1296.86536   2043.977        0.3368         0.482      12
   2  -1296.85388   2085.122        0.3292         0.169      12
   3    -1296.943   2057.166         0.025         0.016      19

VASP's OSZICAR for S2, on the final 3×3×2 k-mesh:
       N       E                     dE             d eps       ncg     rms          rms(c)
DAV:   1    -0.129709010346E+04   -0.12971E+04   -0.10064E+01  8470   0.128E+01    0.305E+00
DAV:   2    -0.129697849920E+04    0.11160E+00   -0.17184E+00 11190   0.687E+00    0.268E+00
DAV:   3    -0.129697414456E+04    0.43546E-02   -0.28929E-01 12490   0.168E+00    0.180E+00
DAV:   4    -0.129695269132E+04    0.21453E-01   -0.57469E-02 11450   0.106E+00    0.779E-01
DAV:   5    -0.129694659367E+04    0.60977E-02   -0.47667E-02 11340   0.691E-01    0.303E-01
DAV:   6    -0.129694678579E+04   -0.19212E-03   -0.22469E-02 12300   0.427E-01    0.271E-01
DAV:   7    -0.129694575479E+04    0.10310E-02   -0.25875E-03 11280   0.234E-01    0.148E-01
DAV:   8    -0.129694520128E+04    0.55352E-03   -0.26407E-03 10840   0.138E-01    0.678E-02
DAV:   9    -0.129694512158E+04    0.79700E-04   -0.46383E-04 12080   0.878E-02    0.298E-02
DAV:  10    -0.129694509532E+04    0.26254E-04   -0.24544E-04  9230   0.491E-02    0.298E-02
DAV:  11    -0.129694508655E+04    0.87759E-05   -0.15235E-04  8700   0.378E-02
   1 F= -.12969451E+04 E0= -.12969451E+04  d E =-.361329E-77

S3, as DFT relaxed it:
P1; a 11.722, b 11.943, c 17.304, α 100.0, β 101.9, γ 114.8
K 0.647 0.111 0.614
K 0.873 0.744 0.745
K 0.018 0.115 0.133
K 0.708 0.971 0.325
K 0.180 0.827 0.020
K 0.097 0.231 0.944
K 0.031 0.519 0.637
K 0.649 0.103 0.112
K 0.329 0.555 0.341
K 0.881 0.736 0.244
K 0.988 0.098 0.620
K 0.857 0.421 0.862
K 0.700 0.997 0.827
K 0.166 0.817 0.517
K 0.155 0.244 0.459
K 0.039 0.520 0.129
Ca 0.697 0.747 0.967
Pb 0.483 0.349 0.180
Pb 0.552 0.400 0.972
Pb 0.698 0.750 0.473
Pb 0.464 0.614 0.089
Pb 0.328 0.958 0.319
Pb 0.345 0.550 0.855
Pb 0.861 0.380 0.372
Pb 0.446 0.325 0.667
Pb 0.542 0.394 0.474
Pb 0.443 0.600 0.582
Pb 0.323 0.957 0.816
Br 0.724 0.872 0.650
Br 0.135 0.703 0.321
Br 0.937 0.214 0.282
Br 0.378 0.123 0.026
Br 0.380 0.817 0.193
Br 0.181 0.536 0.974
Br 0.851 0.231 0.496
Br 0.113 0.933 0.684
Br 0.510 0.857 0.937
Br 0.604 0.637 0.287
Br 0.774 0.422 0.198
Br 0.294 0.277 0.840
Br 0.586 0.173 0.296
Br 0.555 0.168 0.789
Br 0.238 0.394 0.146
Br 0.862 0.608 0.504
Br 0.742 0.871 0.137
Br 0.112 0.700 0.824
Br 0.923 0.224 0.769
Br 0.929 0.928 0.935
Br 0.969 0.943 0.427
Br 0.165 0.527 0.476
Br 0.849 0.228 0.007
Br 0.116 0.922 0.182
Br 0.513 0.871 0.439
Br 0.590 0.620 0.787
Br 0.732 0.425 0.670
Br 0.309 0.262 0.328
Br 0.359 0.798 0.695
Br 0.370 0.103 0.522
Br 0.215 0.386 0.658
Br 0.852 0.619 0.014
O 0.514 0.578 0.964
O 0.427 0.404 0.561
O 0.527 0.579 0.475
O 0.512 0.453 0.087
K has 6 to 8 Br/O at 2.80–3.84 Å (uncounted ones from 3.69); Ca has 6 Br/O at 2.22–2.99 Å; Pb has 3 to 6 Br/O at 2.18–3.32 Å (uncounted ones from 3.36).

The relaxation of S3 on the coarser k-mesh, printed by the script:
step    energy/eV  volume/Å³  force/(eV/Å)  pressure/GPa  cycles
   1   -1296.8395   2042.682        0.3105         0.486      12
   2  -1296.82933   2083.799        0.3076         0.156      12
   3  -1296.92046   2058.596        0.0222         0.006      13

VASP's OSZICAR for S3, on the final 3×3×2 k-mesh:
       N       E                     dE             d eps       ncg     rms          rms(c)
DAV:   1    -0.129704612600E+04   -0.12970E+04   -0.97261E+00  8270   0.124E+01    0.299E+00
DAV:   2    -0.129694012921E+04    0.10600E+00   -0.15952E+00 10960   0.679E+00    0.257E+00
DAV:   3    -0.129693946908E+04    0.66014E-03   -0.27438E-01 12710   0.168E+00    0.172E+00
DAV:   4    -0.129692676389E+04    0.12705E-01   -0.47928E-02 11510   0.983E-01    0.748E-01
DAV:   5    -0.129692395676E+04    0.28071E-02   -0.37970E-02 11670   0.601E-01    0.279E-01
DAV:   6    -0.129692417679E+04   -0.22003E-03   -0.16753E-02 12550   0.380E-01    0.241E-01
DAV:   7    -0.129692351818E+04    0.65862E-03   -0.20251E-03 11360   0.214E-01    0.131E-01
DAV:   8    -0.129692327252E+04    0.24566E-03   -0.23314E-03 10930   0.120E-01    0.683E-02
DAV:   9    -0.129692319132E+04    0.81196E-04   -0.27666E-04 11180   0.771E-02    0.297E-02
DAV:  10    -0.129692318005E+04    0.11271E-04   -0.27907E-04  9720   0.488E-02    0.295E-02
DAV:  11    -0.129692317076E+04    0.92923E-05   -0.11292E-04  8260   0.343E-02
   1 F= -.12969232E+04 E0= -.12969232E+04  d E =-.210234E-35

S4, as DFT relaxed it:
P1; a 11.684, b 12.004, c 17.244, α 99.9, β 101.3, γ 114.9
K 0.648 0.105 0.608
K 0.334 0.563 0.842
K 0.877 0.736 0.734
K 0.993 0.099 0.122
K 0.860 0.422 0.363
K 0.710 0.001 0.328
K 0.180 0.816 0.024
K 0.162 0.252 0.961
K 0.038 0.521 0.629
K 0.645 0.105 0.117
K 0.878 0.741 0.238
K 0.009 0.115 0.632
K 0.873 0.432 0.865
K 0.175 0.823 0.517
K 0.109 0.234 0.449
K 0.030 0.511 0.135
Ca 0.701 0.749 0.469
Pb 0.449 0.322 0.167
Pb 0.548 0.399 0.974
Pb 0.448 0.599 0.086
Pb 0.331 0.958 0.319
Pb 0.470 0.338 0.674
Pb 0.552 0.402 0.473
Pb 0.699 0.750 0.971
Pb 0.458 0.611 0.589
Pb 0.325 0.959 0.816
Pb 0.353 0.553 0.356
Pb 0.738 0.021 0.841
Br 0.737 0.874 0.638
Br 0.115 0.697 0.321
Br 0.929 0.226 0.270
Br 0.368 0.100 0.021
Br 0.373 0.806 0.195
Br 0.178 0.533 0.981
Br 0.854 0.229 0.505
Br 0.119 0.932 0.681
Br 0.522 0.880 0.933
Br 0.598 0.616 0.289
Br 0.734 0.418 0.168
Br 0.317 0.265 0.830
Br 0.561 0.171 0.293
Br 0.582 0.159 0.793
Br 0.219 0.386 0.158
Br 0.858 0.625 0.515
Br 0.729 0.875 0.147
Br 0.121 0.701 0.823
Br 0.932 0.211 0.787
Br 0.956 0.954 0.915
Br 0.932 0.929 0.433
Br 0.184 0.535 0.474
Br 0.847 0.215 0.996
Br 0.129 0.945 0.188
Br 0.515 0.858 0.435
Br 0.606 0.621 0.785
Br 0.752 0.416 0.675
Br 0.303 0.283 0.339
Br 0.362 0.801 0.692
Br 0.373 0.113 0.519
Br 0.230 0.393 0.652
Br 0.874 0.628 0.020
O 0.529 0.581 0.976
O 0.475 0.433 0.576
O 0.518 0.582 0.467
O 0.433 0.403 0.061
K has 6 to 8 Br/O at 2.80–3.75 Å (uncounted ones from 3.84); Ca has 6 Br/O at 2.22–2.99 Å; Pb has 3 to 6 Br/O at 2.18–3.37 Å (uncounted ones from 3.34).

The relaxation of S4 on the coarser k-mesh, printed by the script:
step    energy/eV  volume/Å³  force/(eV/Å)  pressure/GPa  cycles
   1  -1296.81905   2045.427        0.3269         0.487      12
   2  -1296.81028   2086.603        0.3278         0.149      13
   3  -1296.90003   2061.108         0.027         0.014      16

VASP's OSZICAR for S4, on the final 3×3×2 k-mesh:
       N       E                     dE             d eps       ncg     rms          rms(c)
DAV:   1    -0.129705236325E+04   -0.12971E+04   -0.97806E+00  8300   0.128E+01    0.311E+00
DAV:   2    -0.129691882369E+04    0.13354E+00   -0.17019E+00 11080   0.708E+00    0.263E+00
DAV:   3    -0.129691756042E+04    0.12633E-02   -0.29049E-01 12680   0.172E+00    0.169E+00
DAV:   4    -0.129690580254E+04    0.11758E-01   -0.53921E-02 11490   0.975E-01    0.737E-01
DAV:   5    -0.129690302374E+04    0.27788E-02   -0.35776E-02 11730   0.550E-01    0.270E-01
DAV:   6    -0.129690317178E+04   -0.14804E-03   -0.15144E-02 12620   0.368E-01    0.239E-01
DAV:   7    -0.129690250958E+04    0.66221E-03   -0.22343E-03 11160   0.216E-01    0.125E-01
DAV:   8    -0.129690223398E+04    0.27560E-03   -0.20845E-03 10950   0.115E-01    0.558E-02
DAV:   9    -0.129690219673E+04    0.37247E-04   -0.30910E-04 11300   0.663E-02    0.303E-02
DAV:  10    -0.129690216995E+04    0.26781E-04   -0.86713E-05  7750   0.405E-02    0.179E-02
DAV:  11    -0.129690216643E+04    0.35183E-05   -0.11834E-04  8440   0.338E-02
   1 F= -.12969022E+04 E0= -.12969022E+04  d E =-.616985E-33

S5, as DFT relaxed it:
P1; a 11.741, b 12.055, c 17.208, α 99.6, β 100.3, γ 116.4
K 0.734 0.777 0.472
K 0.648 0.098 0.620
K 0.865 0.717 0.724
K 0.004 0.112 0.133
K 0.858 0.427 0.364
K 0.684 0.969 0.320
K 0.167 0.819 0.019
K 0.117 0.236 0.953
K 0.042 0.506 0.640
K 0.637 0.099 0.111
K 0.874 0.736 0.229
K 0.016 0.110 0.639
K 0.862 0.414 0.874
K 0.714 0.997 0.831
K 0.187 0.824 0.522
K 0.033 0.515 0.136
Ca 0.700 0.749 0.970
Pb 0.454 0.327 0.170
Pb 0.541 0.397 0.970
Pb 0.449 0.603 0.089
Pb 0.321 0.955 0.321
Pb 0.352 0.552 0.856
Pb 0.484 0.341 0.673
Pb 0.559 0.417 0.471
Pb 0.467 0.617 0.588
Pb 0.324 0.946 0.819
Pb 0.360 0.567 0.358
Pb 0.090 0.240 0.441
Br 0.734 0.875 0.652
Br 0.100 0.691 0.322
Br 0.924 0.215 0.285
Br 0.369 0.109 0.018
Br 0.359 0.799 0.195
Br 0.185 0.536 0.977
Br 0.857 0.207 0.503
Br 0.129 0.935 0.687
Br 0.510 0.852 0.937
Br 0.595 0.623 0.282
Br 0.735 0.411 0.172
Br 0.299 0.279 0.831
Br 0.560 0.163 0.294
Br 0.560 0.161 0.795
Br 0.226 0.395 0.157
Br 0.874 0.616 0.525
Br 0.733 0.872 0.138
Br 0.104 0.691 0.825
Br 0.939 0.230 0.779
Br 0.936 0.931 0.938
Br 0.975 0.956 0.413
Br 0.172 0.527 0.471
Br 0.853 0.225 0.010
Br 0.130 0.946 0.185
Br 0.490 0.857 0.440
Br 0.601 0.627 0.793
Br 0.759 0.406 0.683
Br 0.287 0.275 0.341
Br 0.360 0.790 0.695
Br 0.388 0.126 0.522
Br 0.236 0.381 0.639
Br 0.853 0.624 0.021
O 0.511 0.578 0.965
O 0.526 0.466 0.590
O 0.507 0.577 0.463
O 0.453 0.418 0.070
K has 5 to 8 Br/O at 2.64–3.88 Å (uncounted ones from 3.52); Ca has 6 Br/O at 2.23–3.02 Å; Pb has 4 to 6 Br/O at 2.18–3.32 Å (uncounted ones from 3.36).

The relaxation of S5 on the coarser k-mesh, printed by the script:
step    energy/eV  volume/Å³  force/(eV/Å)  pressure/GPa  cycles
   1  -1296.77336   2045.361        0.3312         0.482      12
   2  -1296.76386   2086.534        0.3292         0.154      13
   3  -1296.85136   2060.749        0.0213         0.012      18

VASP's OSZICAR for S5, on the final 3×3×2 k-mesh:
       N       E                     dE             d eps       ncg     rms          rms(c)
DAV:   1    -0.129700134852E+04   -0.12970E+04   -0.10049E+01  8520   0.127E+01    0.310E+00
DAV:   2    -0.129688092114E+04    0.12043E+00   -0.16924E+00 11080   0.690E+00    0.270E+00
DAV:   3    -0.129687607608E+04    0.48451E-02   -0.28867E-01 12500   0.171E+00    0.174E+00
DAV:   4    -0.129685686424E+04    0.19212E-01   -0.59749E-02 11630   0.963E-01    0.721E-01
DAV:   5    -0.129685347025E+04    0.33940E-02   -0.40901E-02 11720   0.551E-01    0.267E-01
DAV:   6    -0.129685335291E+04    0.11734E-03   -0.15535E-02 12680   0.381E-01    0.235E-01
DAV:   7    -0.129685266061E+04    0.69230E-03   -0.23373E-03 10950   0.212E-01    0.132E-01
DAV:   8    -0.129685227967E+04    0.38094E-03   -0.19408E-03 10830   0.117E-01    0.531E-02
DAV:   9    -0.129685226890E+04    0.10767E-04   -0.36578E-04 10900   0.607E-02    0.353E-02
DAV:  10    -0.129685223589E+04    0.33013E-04   -0.64912E-05  7090   0.383E-02    0.120E-02
DAV:  11    -0.129685223276E+04    0.31342E-05   -0.10533E-04  7840   0.288E-02
   1 F= -.12968522E+04 E0= -.12968522E+04  d E =-.223570E-28

S6, as DFT relaxed it:
P1; a 11.723, b 11.957, c 17.217, α 99.5, β 101.5, γ 115.2
K 0.638 0.105 0.109
K 0.298 0.546 0.338
K 0.859 0.729 0.730
K 0.849 0.413 0.858
K 0.689 0.975 0.320
K 0.145 0.810 0.512
K 0.112 0.230 0.954
K 0.012 0.512 0.123
K 0.603 0.081 0.613
K 0.867 0.743 0.238
K 0.993 0.111 0.132
K 0.849 0.427 0.354
K 0.692 0.991 0.823
K 0.157 0.813 0.008
K 0.122 0.239 0.448
K 0.993 0.487 0.624
Ca 0.686 0.742 0.962
Pb 0.442 0.327 0.167
Pb 0.532 0.393 0.970
Pb 0.669 0.741 0.460
Pb 0.425 0.593 0.578
Pb 0.316 0.954 0.812
Pb 0.964 0.096 0.618
Pb 0.426 0.311 0.661
Pb 0.519 0.387 0.468
Pb 0.437 0.603 0.083
Pb 0.313 0.958 0.310
Pb 0.338 0.548 0.851
Br 0.717 0.871 0.641
Br 0.100 0.687 0.809
Br 0.918 0.213 0.762
Br 0.358 0.103 0.013
Br 0.366 0.821 0.684
Br 0.150 0.526 0.481
Br 0.551 0.173 0.796
Br 0.104 0.923 0.172
Br 0.481 0.856 0.432
Br 0.582 0.617 0.276
Br 0.709 0.405 0.666
Br 0.287 0.275 0.833
Br 0.556 0.163 0.290
Br 0.842 0.222 0.997
Br 0.210 0.393 0.149
Br 0.842 0.615 0.515
Br 0.721 0.864 0.130
Br 0.097 0.686 0.314
Br 0.912 0.215 0.277
Br 0.916 0.922 0.924
Br 0.951 0.940 0.430
Br 0.166 0.526 0.966
Br 0.820 0.186 0.510
Br 0.109 0.947 0.683
Br 0.496 0.851 0.928
Br 0.576 0.613 0.780
Br 0.722 0.416 0.163
Br 0.288 0.254 0.324
Br 0.353 0.801 0.186
Br 0.349 0.096 0.516
Br 0.182 0.358 0.650
Br 0.841 0.615 0.002
O 0.501 0.570 0.468
O 0.407 0.396 0.558
O 0.502 0.576 0.961
O 0.433 0.413 0.063
K has 6 to 8 Br/O at 2.80–3.80 Å (uncounted ones from 3.36); Ca has 6 Br/O at 2.22–3.04 Å; Pb has 3 to 6 Br/O at 2.19–3.40 Å (uncounted ones from 3.32).

The relaxation of S6 on the coarser k-mesh, printed by the script:
step    energy/eV  volume/Å³  force/(eV/Å)  pressure/GPa  cycles
   1  -1296.76087   2038.808        0.3133         0.488      13
   2  -1296.75176   2079.851        0.3144         0.144      13
   3  -1296.84343    2054.09        0.0245         0.018      14

VASP's OSZICAR for S6, on the final 3×3×2 k-mesh:
       N       E                     dE             d eps       ncg     rms          rms(c)
DAV:   1    -0.129699424140E+04   -0.12970E+04   -0.97716E+00  8270   0.127E+01    0.310E+00
DAV:   2    -0.129686585521E+04    0.12839E+00   -0.17134E+00 11140   0.708E+00    0.257E+00
DAV:   3    -0.129686297879E+04    0.28764E-02   -0.29670E-01 12480   0.176E+00    0.168E+00
DAV:   4    -0.129684999164E+04    0.12987E-01   -0.52003E-02 11500   0.105E+00    0.754E-01
DAV:   5    -0.129684622800E+04    0.37636E-02   -0.39936E-02 11630   0.628E-01    0.279E-01
DAV:   6    -0.129684653485E+04   -0.30685E-03   -0.18457E-02 12740   0.402E-01    0.250E-01
DAV:   7    -0.129684579428E+04    0.74057E-03   -0.23433E-03 11320   0.221E-01    0.135E-01
DAV:   8    -0.129684549590E+04    0.29838E-03   -0.23815E-03 10820   0.121E-01    0.644E-02
DAV:   9    -0.129684542412E+04    0.71785E-04   -0.29354E-04 11230   0.756E-02    0.297E-02
DAV:  10    -0.129684541036E+04    0.13754E-04   -0.23782E-04  9570   0.474E-02    0.270E-02
DAV:  11    -0.129684540129E+04    0.90714E-05   -0.10761E-04  8190   0.344E-02
   1 F= -.12968454E+04 E0= -.12968454E+04  d E =-.488432E-37

S7, as DFT relaxed it:
P1; a 11.705, b 11.991, c 17.206, α 100.0, β 100.9, γ 115.5
K 0.649 0.107 0.616
K 0.880 0.741 0.738
K 0.004 0.105 0.125
K 0.862 0.408 0.369
K 0.713 0.988 0.331
K 0.173 0.827 0.016
K 0.110 0.241 0.948
K 0.022 0.503 0.635
K 0.649 0.107 0.117
K 0.880 0.737 0.237
K 0.999 0.108 0.626
K 0.858 0.422 0.868
K 0.710 0.995 0.829
K 0.171 0.821 0.517
K 0.122 0.237 0.451
K 0.026 0.506 0.132
Ca 0.448 0.608 0.092
Pb 0.466 0.334 0.171
Pb 0.548 0.410 0.977
Pb 0.705 0.756 0.472
Pb 0.329 0.946 0.318
Pb 0.345 0.556 0.857
Pb 0.451 0.322 0.667
Pb 0.545 0.395 0.472
Pb 0.698 0.759 0.971
Pb 0.448 0.602 0.589
Pb 0.324 0.955 0.817
Pb 0.348 0.553 0.354
Br 0.731 0.872 0.647
Br 0.115 0.686 0.319
Br 0.929 0.213 0.273
Br 0.381 0.119 0.019
Br 0.370 0.790 0.188
Br 0.190 0.543 0.980
Br 0.850 0.218 0.504
Br 0.126 0.944 0.684
Br 0.500 0.863 0.936
Br 0.592 0.630 0.283
Br 0.747 0.419 0.182
Br 0.301 0.286 0.837
Br 0.560 0.158 0.293
Br 0.559 0.166 0.793
Br 0.230 0.398 0.152
Br 0.861 0.620 0.519
Br 0.710 0.856 0.145
Br 0.110 0.689 0.820
Br 0.928 0.230 0.772
Br 0.966 0.939 0.924
Br 0.969 0.935 0.425
Br 0.184 0.533 0.475
Br 0.849 0.219 0.004
Br 0.131 0.940 0.187
Br 0.501 0.856 0.439
Br 0.592 0.616 0.785
Br 0.733 0.418 0.673
Br 0.304 0.283 0.333
Br 0.363 0.801 0.692
Br 0.379 0.108 0.513
Br 0.225 0.395 0.655
Br 0.861 0.628 0.022
O 0.510 0.589 0.969
O 0.447 0.414 0.566
O 0.515 0.579 0.465
O 0.478 0.442 0.081
K has 6 to 8 Br at 3.09–3.79 Å (uncounted ones from 3.42, among them O); Ca has 5 Br/O at 2.15–3.05 Å; Pb has 3 to 6 Br/O at 2.15–3.37 Å (uncounted ones from 3.29).

The relaxation of S7 on the coarser k-mesh, printed by the script:
step    energy/eV  volume/Å³  force/(eV/Å)  pressure/GPa  cycles
   1  -1296.80189   2039.184        0.3703          0.48      13
   2  -1296.78739   2080.224         0.369         0.157      14
   3  -1296.88596   2050.609         0.031         0.017      18

VASP's OSZICAR for S7, on the final 3×3×2 k-mesh:
       N       E                     dE             d eps       ncg     rms          rms(c)
DAV:   1    -0.129705266496E+04   -0.12971E+04   -0.98664E+00  8620   0.132E+01    0.311E+00
DAV:   2    -0.129691767488E+04    0.13499E+00   -0.18331E+00 11070   0.754E+00    0.261E+00
DAV:   3    -0.129691056785E+04    0.71070E-02   -0.30326E-01 12650   0.184E+00    0.172E+00
DAV:   4    -0.129689437991E+04    0.16188E-01   -0.68758E-02 11520   0.109E+00    0.746E-01
DAV:   5    -0.129688977120E+04    0.46087E-02   -0.38546E-02 11260   0.613E-01    0.267E-01
DAV:   6    -0.129688960846E+04    0.16274E-03   -0.14779E-02 12400   0.377E-01    0.254E-01
DAV:   7    -0.129688894913E+04    0.65933E-03   -0.22087E-03 10940   0.191E-01    0.145E-01
DAV:   8    -0.129688835729E+04    0.59184E-03   -0.22355E-03 11050   0.149E-01    0.634E-02
DAV:   9    -0.129688829268E+04    0.64602E-04   -0.47121E-04 11970   0.773E-02    0.374E-02
DAV:  10    -0.129688824271E+04    0.49970E-04   -0.18205E-04  9380   0.579E-02    0.246E-02
DAV:  11    -0.129688823688E+04    0.58317E-05   -0.16158E-04  8690   0.375E-02
   1 F= -.12968882E+04 E0= -.12968882E+04  d E =-.448824E-82

S8, as DFT relaxed it:
P1; a 11.688, b 11.990, c 17.209, α 99.4, β 101.5, γ 115.4
K 0.629 0.099 0.609
K 0.305 0.551 0.339
K 0.862 0.735 0.727
K 0.844 0.414 0.363
K 0.693 0.976 0.325
K 0.149 0.810 0.507
K 0.122 0.240 0.456
K 0.000 0.495 0.623
K 0.605 0.078 0.112
K 0.861 0.729 0.235
K 0.974 0.096 0.619
K 0.851 0.431 0.846
K 0.690 0.987 0.822
K 0.151 0.809 0.007
K 0.104 0.224 0.949
K 0.996 0.495 0.119
Ca 0.686 0.739 0.961
Pb 0.423 0.310 0.658
Pb 0.518 0.389 0.465
Pb 0.674 0.744 0.464
Pb 0.424 0.591 0.579
Pb 0.316 0.954 0.810
Pb 0.996 0.117 0.144
Pb 0.440 0.324 0.168
Pb 0.526 0.388 0.971
Pb 0.438 0.602 0.081
Pb 0.313 0.953 0.312
Pb 0.334 0.544 0.850
Br 0.711 0.867 0.640
Br 0.098 0.685 0.810
Br 0.915 0.214 0.269
Br 0.356 0.096 0.514
Br 0.368 0.816 0.687
Br 0.153 0.528 0.476
Br 0.552 0.163 0.291
Br 0.099 0.922 0.172
Br 0.482 0.861 0.430
Br 0.578 0.612 0.275
Br 0.717 0.402 0.165
Br 0.275 0.250 0.322
Br 0.557 0.177 0.800
Br 0.833 0.210 0.495
Br 0.202 0.386 0.657
Br 0.844 0.618 0.512
Br 0.733 0.872 0.131
Br 0.098 0.678 0.307
Br 0.912 0.216 0.773
Br 0.919 0.916 0.925
Br 0.951 0.933 0.415
Br 0.162 0.523 0.971
Br 0.836 0.184 0.019
Br 0.115 0.941 0.679
Br 0.495 0.845 0.930
Br 0.578 0.609 0.783
Br 0.707 0.412 0.658
Br 0.284 0.272 0.832
Br 0.361 0.812 0.183
Br 0.348 0.101 0.014
Br 0.196 0.381 0.150
Br 0.838 0.608 0.005
O 0.503 0.573 0.469
O 0.427 0.411 0.065
O 0.502 0.573 0.962
O 0.404 0.393 0.554
K has 6 to 8 Br/O at 2.76–3.85 Å (uncounted ones from 3.40); Ca has 6 Br/O at 2.22–3.01 Å; Pb has 3 to 6 Br/O at 2.20–3.36 Å (uncounted ones from 3.33).

The relaxation of S8 on the coarser k-mesh, printed by the script:
step    energy/eV  volume/Å³  force/(eV/Å)  pressure/GPa  cycles
   1  -1296.75286   2033.587        0.3167         0.495      12
   2  -1296.74353   2074.525        0.3165         0.144      13
   3  -1296.83575   2049.378        0.0208         0.023      16

VASP's OSZICAR for S8, on the final 3×3×2 k-mesh:
       N       E                     dE             d eps       ncg     rms          rms(c)
DAV:   1    -0.129692647464E+04   -0.12969E+04   -0.99000E+00  8280   0.121E+01    0.279E+00
DAV:   2    -0.129685977915E+04    0.66695E-01   -0.14328E+00 11570   0.591E+00    0.259E+00
DAV:   3    -0.129685569695E+04    0.40822E-02   -0.23405E-01 12500   0.152E+00    0.183E+00
DAV:   4    -0.129684345035E+04    0.12247E-01   -0.40438E-02 11610   0.102E+00    0.857E-01
DAV:   5    -0.129683877143E+04    0.46789E-02   -0.44259E-02 11490   0.731E-01    0.336E-01
DAV:   6    -0.129683903330E+04   -0.26187E-03   -0.26058E-02 12600   0.513E-01    0.283E-01
DAV:   7    -0.129683820277E+04    0.83054E-03   -0.39126E-03 11120   0.251E-01    0.162E-01
DAV:   8    -0.129683801614E+04    0.18663E-03   -0.25354E-03 10770   0.129E-01    0.736E-02
DAV:   9    -0.129683795809E+04    0.58041E-04   -0.23640E-04  9990   0.710E-02    0.314E-02
DAV:  10    -0.129683794908E+04    0.90129E-05   -0.26040E-04  9640   0.493E-02    0.305E-02
DAV:  11    -0.129683794236E+04    0.67263E-05   -0.88014E-05  7790   0.355E-02
   1 F= -.12968379E+04 E0= -.12968379E+04  d E =-.122152E-34

S21, as DFT relaxed it:
P1; a 11.715, b 11.913, c 17.273, α 99.8, β 102.1, γ 114.7
K 0.647 0.101 0.615
K 0.879 0.733 0.748
K 0.976 0.099 0.121
K 0.852 0.436 0.355
K 0.706 0.998 0.333
K 0.179 0.833 0.519
K 0.097 0.239 0.445
K 0.037 0.517 0.629
K 0.427 0.299 0.183
K 0.638 0.115 0.115
K 0.334 0.555 0.844
K 0.871 0.749 0.246
K 0.021 0.109 0.633
K 0.707 0.968 0.833
K 0.165 0.811 0.017
K 0.017 0.513 0.135
Ca 0.455 0.613 0.594
Pb 0.485 0.353 0.682
Pb 0.549 0.409 0.479
Pb 0.694 0.757 0.471
Pb 0.331 0.944 0.823
Pb 0.341 0.553 0.356
Pb 0.539 0.385 0.979
Pb 0.701 0.748 0.981
Pb 0.441 0.587 0.089
Pb 0.314 0.953 0.315
Pb 0.854 0.368 0.869
Pb 0.181 0.251 0.970
Br 0.717 0.857 0.648
Br 0.132 0.692 0.822
Br 0.917 0.232 0.271
Br 0.384 0.130 0.528
Br 0.380 0.795 0.687
Br 0.190 0.545 0.479
Br 0.851 0.219 0.513
Br 0.108 0.934 0.180
Br 0.493 0.862 0.437
Br 0.585 0.615 0.289
Br 0.722 0.432 0.161
Br 0.292 0.281 0.340
Br 0.577 0.164 0.794
Br 0.555 0.166 0.294
Br 0.241 0.398 0.648
Br 0.853 0.618 0.518
Br 0.718 0.876 0.153
Br 0.105 0.694 0.322
Br 0.932 0.200 0.783
Br 0.971 0.945 0.932
Br 0.965 0.941 0.432
Br 0.165 0.511 0.973
Br 0.838 0.226 0.997
Br 0.117 0.915 0.687
Br 0.510 0.865 0.944
Br 0.602 0.639 0.792
Br 0.773 0.418 0.699
Br 0.292 0.259 0.830
Br 0.351 0.794 0.193
Br 0.354 0.087 0.002
Br 0.202 0.382 0.155
Br 0.861 0.601 0.994
O 0.506 0.586 0.470
O 0.394 0.380 0.045
O 0.536 0.577 0.986
O 0.515 0.464 0.595
K has 6 to 8 Br/O at 2.73–3.79 Å (uncounted ones from 3.89); Ca has 5 Br/O at 2.17–3.03 Å; Pb has 3 to 6 Br/O at 2.16–3.36 Å (uncounted ones from 3.38).

The relaxation of S21 on the coarser k-mesh, printed by the script:
step    energy/eV  volume/Å³  force/(eV/Å)  pressure/GPa  cycles
   1  -1296.69672   2037.393        0.3525         0.478      12
   2  -1296.68362   2078.401        0.3497         0.142      14
   3  -1296.78173   2048.748         0.022         0.034      16

VASP's OSZICAR for S21, on the final 3×3×2 k-mesh:
       N       E                     dE             d eps       ncg     rms          rms(c)
DAV:   1    -0.129700093476E+04   -0.12970E+04   -0.97931E+00  8390   0.133E+01    0.337E+00
DAV:   2    -0.129679539031E+04    0.20554E+00   -0.18587E+00 11120   0.767E+00    0.261E+00
DAV:   3    -0.129678868397E+04    0.67063E-02   -0.33899E-01 12410   0.192E+00    0.157E+00
DAV:   4    -0.129678507857E+04    0.36054E-02   -0.67797E-02 11300   0.112E+00    0.749E-01
DAV:   5    -0.129678202123E+04    0.30573E-02   -0.29546E-02 11420   0.563E-01    0.244E-01
DAV:   6    -0.129678219575E+04   -0.17452E-03   -0.13820E-02 12580   0.408E-01    0.247E-01
DAV:   7    -0.129678174156E+04    0.45419E-03   -0.24943E-03 10850   0.188E-01    0.147E-01
DAV:   8    -0.129678147689E+04    0.26466E-03   -0.20688E-03 11990   0.141E-01    0.584E-02
DAV:   9    -0.129678140905E+04    0.67848E-04   -0.27528E-04 10530   0.706E-02    0.359E-02
DAV:  10    -0.129678139275E+04    0.16298E-04   -0.21202E-04  9600   0.516E-02    0.237E-02
DAV:  11    -0.129678138619E+04    0.65554E-05   -0.92928E-05  7670   0.369E-02
   1 F= -.12967814E+04 E0= -.12967814E+04  d E =-.653012E-54

S36, as DFT relaxed it:
P1; a 11.665, b 11.873, c 17.305, α 98.2, β 101.8, γ 116.0
K 0.617 0.088 0.617
K 0.299 0.545 0.338
K 0.869 0.728 0.711
K 0.841 0.444 0.351
K 0.694 0.983 0.330
K 0.145 0.809 0.492
K 0.111 0.232 0.464
K 0.980 0.476 0.612
K 0.605 0.074 0.118
K 0.858 0.715 0.216
K 0.995 0.120 0.660
K 0.844 0.450 0.844
K 0.693 0.976 0.826
K 0.152 0.807 0.995
K 0.109 0.214 0.958
K 0.974 0.454 0.107
Ca 0.006 0.121 0.181
Pb 0.417 0.308 0.658
Pb 0.514 0.393 0.468
Pb 0.673 0.753 0.461
Pb 0.420 0.598 0.578
Pb 0.313 0.955 0.806
Pb 0.425 0.309 0.163
Pb 0.523 0.389 0.973
Pb 0.698 0.763 0.969
Pb 0.435 0.601 0.085
Pb 0.308 0.956 0.306
Pb 0.334 0.552 0.853
Br 0.714 0.867 0.637
Br 0.100 0.668 0.797
Br 0.907 0.232 0.281
Br 0.358 0.102 0.513
Br 0.388 0.834 0.690
Br 0.145 0.528 0.475
Br 0.556 0.177 0.305
Br 0.107 0.948 0.153
Br 0.465 0.859 0.424
Br 0.579 0.590 0.278
Br 0.704 0.390 0.154
Br 0.257 0.238 0.328
Br 0.561 0.186 0.813
Br 0.832 0.177 0.511
Br 0.207 0.403 0.663
Br 0.839 0.623 0.509
Br 0.735 0.880 0.149
Br 0.091 0.664 0.289
Br 0.903 0.227 0.791
Br 0.945 0.902 0.890
Br 0.950 0.919 0.388
Br 0.162 0.522 0.975
Br 0.846 0.130 0.030
Br 0.129 0.947 0.664
Br 0.477 0.849 0.933
Br 0.578 0.607 0.787
Br 0.699 0.406 0.654
Br 0.279 0.273 0.834
Br 0.371 0.831 0.180
Br 0.358 0.103 0.008
Br 0.189 0.364 0.154
Br 0.844 0.613 0.012
O 0.502 0.580 0.469
O 0.416 0.405 0.063
O 0.507 0.585 0.969
O 0.400 0.398 0.556
K has 6 to 8 Br/O at 2.76–3.71 Å (uncounted ones from 3.21); Ca has 6 Br at 2.75–3.07 Å; Pb has 3 to 6 Br/O at 2.19–3.38 Å (uncounted ones from 3.35).

The relaxation of S36 on the coarser k-mesh, printed by the script:
step    energy/eV  volume/Å³  force/(eV/Å)  pressure/GPa  cycles
   1  -1296.63204   2020.919         0.297         0.492      11
   2  -1296.61732   2061.596        0.2914         0.163      12
   3  -1296.71204   2034.252        0.0243         0.005      14

VASP's OSZICAR for S36, on the final 3×3×2 k-mesh:
       N       E                     dE             d eps       ncg     rms          rms(c)
DAV:   1    -0.129678836936E+04   -0.12968E+04   -0.10025E+01  8040   0.120E+01    0.282E+00
DAV:   2    -0.129673967222E+04    0.48697E-01   -0.14105E+00 11720   0.563E+00    0.247E+00
DAV:   3    -0.129673298057E+04    0.66916E-02   -0.21657E-01 12390   0.151E+00    0.182E+00
DAV:   4    -0.129672142701E+04    0.11554E-01   -0.35784E-02 12080   0.112E+00    0.918E-01
DAV:   5    -0.129671507234E+04    0.63547E-02   -0.47492E-02 11320   0.718E-01    0.376E-01
DAV:   6    -0.129671455170E+04    0.52064E-03   -0.25232E-02 12500   0.554E-01    0.255E-01
DAV:   7    -0.129671406489E+04    0.48682E-03   -0.48729E-03 11020   0.244E-01    0.162E-01
DAV:   8    -0.129671390853E+04    0.15636E-03   -0.17542E-03 10580   0.112E-01    0.758E-02
DAV:   9    -0.129671382997E+04    0.78562E-04   -0.17525E-04  8850   0.850E-02    0.278E-02
DAV:  10    -0.129671383289E+04   -0.29231E-05   -0.32625E-04  9000   0.454E-02    0.346E-02
DAV:  11    -0.129671382352E+04    0.93704E-05   -0.91592E-05  7740   0.395E-02
   1 F= -.12967138E+04 E0= -.12967138E+04  d E =-.345891E-54

S54, as DFT relaxed it:
P1; a 11.669, b 11.922, c 17.297, α 98.4, β 101.8, γ 116.1
K 0.612 0.083 0.621
K 0.303 0.550 0.337
K 0.865 0.722 0.710
K 0.847 0.450 0.346
K 0.142 0.804 0.493
K 0.114 0.228 0.466
K 0.978 0.472 0.610
K 0.276 0.967 0.315
K 0.601 0.070 0.111
K 0.858 0.713 0.213
K 0.997 0.117 0.664
K 0.844 0.448 0.844
K 0.692 0.972 0.825
K 0.154 0.807 0.996
K 0.108 0.211 0.959
K 0.971 0.453 0.105
Ca 0.000 0.120 0.180
Pb 0.419 0.311 0.661
Pb 0.513 0.393 0.469
Pb 0.676 0.750 0.460
Pb 0.421 0.597 0.579
Pb 0.312 0.952 0.806
Pb 0.662 0.000 0.334
Pb 0.421 0.305 0.161
Pb 0.521 0.388 0.973
Pb 0.700 0.762 0.971
Pb 0.434 0.601 0.088
Pb 0.334 0.550 0.854
Br 0.716 0.865 0.637
Br 0.099 0.665 0.796
Br 0.892 0.214 0.286
Br 0.353 0.100 0.518
Br 0.387 0.834 0.687
Br 0.145 0.522 0.474
Br 0.575 0.187 0.325
Br 0.094 0.951 0.141
Br 0.476 0.862 0.428
Br 0.579 0.583 0.278
Br 0.700 0.383 0.151
Br 0.255 0.243 0.328
Br 0.559 0.184 0.814
Br 0.827 0.163 0.507
Br 0.202 0.397 0.662
Br 0.838 0.616 0.508
Br 0.731 0.876 0.149
Br 0.086 0.654 0.287
Br 0.900 0.224 0.791
Br 0.941 0.898 0.888
Br 0.949 0.917 0.385
Br 0.162 0.522 0.976
Br 0.844 0.130 0.029
Br 0.123 0.938 0.664
Br 0.476 0.846 0.930
Br 0.576 0.604 0.787
Br 0.699 0.400 0.653
Br 0.277 0.271 0.833
Br 0.402 0.850 0.187
Br 0.355 0.101 0.004
Br 0.186 0.363 0.155
Br 0.842 0.609 0.011
O 0.504 0.580 0.470
O 0.412 0.401 0.063
O 0.506 0.584 0.971
O 0.402 0.399 0.559
K has 6 to 8 Br/O at 2.77–3.86 Å (uncounted ones from 3.18); Ca has 6 Br at 2.75–3.07 Å; Pb has 3 to 6 Br/O at 2.20–3.38 Å (uncounted ones from 3.37).

The relaxation of S54 on the coarser k-mesh, printed by the script:
step    energy/eV  volume/Å³  force/(eV/Å)  pressure/GPa  cycles
   1  -1296.58117   2026.326        0.2953         0.488      12
   2  -1296.56707   2067.111         0.295         0.169      12
   3  -1296.66206   2038.672        0.0309         0.012      14

VASP's OSZICAR for S54, on the final 3×3×2 k-mesh:
       N       E                     dE             d eps       ncg     rms          rms(c)
DAV:   1    -0.129674471213E+04   -0.12967E+04   -0.99680E+00  8220   0.120E+01    0.283E+00
DAV:   2    -0.129668173856E+04    0.62974E-01   -0.13415E+00 11660   0.571E+00    0.248E+00
DAV:   3    -0.129667850359E+04    0.32350E-02   -0.22039E-01 12610   0.147E+00    0.180E+00
DAV:   4    -0.129666888992E+04    0.96137E-02   -0.34961E-02 11990   0.110E+00    0.909E-01
DAV:   5    -0.129666401477E+04    0.48752E-02   -0.43993E-02 11300   0.709E-01    0.361E-01
DAV:   6    -0.129666365932E+04    0.35545E-03   -0.23478E-02 12520   0.529E-01    0.252E-01
DAV:   7    -0.129666318552E+04    0.47380E-03   -0.40949E-03 10900   0.245E-01    0.157E-01
DAV:   8    -0.129666314725E+04    0.38274E-04   -0.21439E-03 10810   0.117E-01    0.845E-02
DAV:   9    -0.129666305279E+04    0.94458E-04   -0.15249E-04  8650   0.916E-02    0.298E-02
DAV:  10    -0.129666306417E+04   -0.11377E-04   -0.39669E-04  9640   0.500E-02    0.350E-02
DAV:  11    -0.129666305325E+04    0.10921E-04   -0.74055E-05  6940   0.353E-02
   1 F= -.12966631E+04 E0= -.12966631E+04  d E =-.206556E-39

S319, as DFT relaxed it:
P1; a 11.994, b 12.421, c 17.187, α 71.6, β 74.5, γ 61.4
K 0.445 0.655 0.398
K 0.872 0.782 0.328
K 0.037 0.020 0.861
K 0.345 0.666 0.674
K 0.584 0.253 0.480
K 0.119 0.072 0.577
K 0.431 0.991 0.366
K 0.458 0.658 0.893
K 0.234 0.292 0.163
K 0.869 0.783 0.832
K 0.036 0.005 0.341
K 0.572 0.908 0.112
K 0.387 0.683 0.159
K 0.585 0.252 0.983
K 0.115 0.107 0.067
K 0.444 0.991 0.873
Ca 0.110 0.652 0.534
Pb 0.860 0.461 0.346
Pb 0.865 0.534 0.553
Pb 0.149 0.438 0.407
Pb 0.722 0.219 0.201
Pb 0.202 0.329 0.643
Pb 0.560 0.919 0.619
Pb 0.891 0.452 0.848
Pb 0.893 0.534 0.052
Pb 0.132 0.650 0.049
Pb 0.178 0.449 0.908
Pb 0.707 0.226 0.702
Br 0.169 0.687 0.355
Br 0.539 0.127 0.190
Br 0.321 0.930 0.723
Br 0.885 0.996 0.648
Br 0.951 0.275 0.202
Br 0.355 0.164 0.512
Br 0.547 0.760 0.531
Br 0.740 0.066 0.863
Br 0.933 0.978 0.170
Br 0.070 0.573 0.713
Br 0.675 0.733 0.760
Br 0.956 0.268 0.693
Br 0.563 0.441 0.295
Br 0.723 0.393 0.513
Br 0.115 0.211 0.382
Br 0.848 0.795 0.524
Br 0.164 0.716 0.854
Br 0.511 0.147 0.692
Br 0.311 0.933 0.232
Br 0.813 0.307 0.003
Br 0.202 0.840 0.503
Br 0.365 0.165 0.003
Br 0.246 0.872 0.989
Br 0.726 0.066 0.366
Br 0.407 0.476 0.072
Br 0.053 0.552 0.226
Br 0.666 0.726 0.289
Br 0.366 0.473 0.564
Br 0.533 0.439 0.800
Br 0.860 0.799 0.027
Br 0.140 0.231 0.855
Br 0.610 0.720 0.996
O 0.088 0.476 0.541
O 0.960 0.523 0.918
O 0.108 0.489 0.034
O 0.934 0.527 0.421
K has 6 to 8 Br/O at 2.83–3.82 Å (uncounted ones from 3.83); Ca has 6 Br/O at 2.28–2.91 Å; Pb has 4 to 6 Br/O at 2.19–3.37 Å (uncounted ones from 3.36).

The relaxation of S319 on the coarser k-mesh, printed by the script:
step    energy/eV  volume/Å³  force/(eV/Å)  pressure/GPa  cycles
   1  -1296.00534   2099.084        0.3031         0.452      13
   2  -1295.99601   2141.344        0.2998         0.132      13
   3  -1296.08291   2112.157        0.0234         0.036      16

VASP's OSZICAR for S319, on the final 3×2×2 k-mesh:
       N       E                     dE             d eps       ncg     rms          rms(c)
DAV:   1    -0.129608624382E+04   -0.12961E+04   -0.10456E+01  6525   0.121E+01    0.246E+00
DAV:   2    -0.129610910769E+04   -0.22864E-01   -0.11038E+00  9270   0.428E+00    0.240E+00
DAV:   3    -0.129610142782E+04    0.76799E-02   -0.98097E-02  9390   0.110E+00    0.197E+00
DAV:   4    -0.129609189965E+04    0.95282E-02   -0.34694E-02  9615   0.104E+00    0.668E-01
DAV:   5    -0.129608859125E+04    0.33084E-02   -0.31676E-02  9210   0.616E-01    0.437E-01
DAV:   6    -0.129608875891E+04   -0.16766E-03   -0.19339E-02 10590   0.451E-01    0.292E-01
DAV:   7    -0.129608795456E+04    0.80435E-03   -0.25659E-03  9030   0.326E-01    0.149E-01
DAV:   8    -0.129608791338E+04    0.41189E-04   -0.21208E-03  8775   0.111E-01    0.663E-02
DAV:   9    -0.129608785736E+04    0.56019E-04   -0.33189E-04  8910   0.740E-02    0.370E-02
DAV:  10    -0.129608785626E+04    0.10913E-05   -0.24666E-04  8040   0.380E-02    0.323E-02
DAV:  11    -0.129608783675E+04    0.19512E-04   -0.46569E-05  5550   0.336E-02    0.172E-02
DAV:  12    -0.129608783348E+04    0.32758E-05   -0.66132E-05  5460   0.230E-02
   1 F= -.12960878E+04 E0= -.12960878E+04  d E =-.856381E-20
